# Charges and bonding: ZnFeNiI6, polymorph S188

The nominal charges in ZnFeNiI6 are Zn +2, Fe +2, Ni +2 and I -1.

Charges and bonding of ZnFeNiI6 in polymorph S188
Structure: S188 (P1), 18 atoms
Spins: collinear, with opposed sublattices, the lowest order found in this cell; U − J: Fe 2.2 eV, Ni 2.3 eV, as calculated in VASP for this composition, chosen within the range tried to match HSE06's moment
Method: Bader basins of the density in r²SCAN+U with rVV10, by critic2

Bader charges (e) and basin volumes (Å³), as each element's mean (± is the change with lighter settings and to HSE06, and at least 0.01)
Zn: +0.79 ± 0.02, nominal charge +2, volume 15.1
Fe: +1.06 ± 0.02, nominal charge +2, volume 13.0
Ni: +0.81 ± 0.03, nominal charge +2, volume 12.7
I: -0.44 ± 0.01, nominal charge -1, volume 41.7, sites from -0.53 to -0.39
Nominal charges are assumed with the formula, for every polymorph alike, and need not be this structure's oxidation states

Hirshfeld charges (e), as each element's mean
Zn +0.24, Fe +0.16, Ni +0.09, I -0.08

Least density on the line between neighbours (e/Å³), as a mean, with their mean distance and the ELF there
Zn–I: 0.39 at 2.60 Å, ELF 0.35
Ni–I: 0.27 at 2.78 Å, ELF 0.22
Fe–I: 0.26 at 2.84 Å, ELF 0.27

Range of the smooth density's electrostatic energy at the nuclei, among each element's sites (eV; not core levels: no exchange, correlation or one-centre terms)
Zn 0.00, Fe 0.03, Ni 0.02, I 0.23

Moments of 0.1 μB or more, in spheres (radii Fe 1.28 Å, Ni 1.26 Å, I 1.18 Å; the spin outside is missed, so projected moments can be larger)
Fe +3.65, +3.65; Ni -1.57, -1.57; I -0.13, -0.12, -0.12, -0.13

Wall time and hardware
r²SCAN+rVV10+U, self-consistent (for the charges), in VASP at 600 eV, 18 atoms of S188 (P1), 14 k-points, 110 bands: 1125 s on 60 CPU cores (AMD EPYC)
r²SCAN+rVV10+U, ELF of converged orbitals (for the charges), in VASP at 600 eV, 18 atoms of S188 (P1), 14 k-points, 120 bands: 9 s on 60 CPU cores (AMD EPYC)
r²SCAN+U, self-consistent (for the charges' error bars), in VASP at 500 eV, 18 atoms of S188 (P1), 4 k-points, 108 bands: 177 s on 60 CPU cores (Intel(R) Xeon(R) Processor)
HSE06, self-consistent from converged r²SCAN+U orbitals (for the charges' error bars), in VASP at 500 eV, 18 atoms of S188 (P1), 4 k-points, 105 bands: 378 s on 60 CPU cores (Intel(R) Xeon(R) Processor)
Bader basins in critic2, 18 atoms of S188 (P1), grid 72×120×360: 6.3 s with 16 CPU threads (AMD EPYC)
Hirshfeld charges in critic2, 18 atoms of S188 (P1), grid 72×120×360: 7.5 s with 16 CPU threads (AMD EPYC)
